# Powder patterns and thermal motion: Na4SrTe2F2, polymorph S202

DFT here is VASP in r²SCAN+rVV10.

The nominal charges in Na4SrTe2F2 are Na +1, Sr +2, Te -2 and F -1.

Conventional cell of polymorph S202 at 300 K, from DFT's static cell and the learned potential's expansion by zero-point and thermal motion together
| Space group | a (Å) | b | c | α (°) | β | γ |
| --- | --- | --- | --- | --- | --- | --- |
| P1 | 8.217 | 8.234 | 14.270 | 101.7 | 100.3 | 109.1 |

Its highest X-ray peaks from 2θ = 3.1° to 70°, simulated for a wavelength of 1.5406 Å and lines 0.12° wide, each given by the reflection that adds the most at its top, and how far the learned potential's own cell would shift that
| h k l | d (Å) | 2θ (°) | Peak's height (highest = 100) | Shift in 2θ (°) |
| --- | --- | --- | --- | --- |
| 1 −1 2 | 4.785 | 18.53 | 44 | −0.05 |
| 0 2 −3 | 3.375 | 26.39 | 63 | −0.01 |
| 2 0 −3 | 3.345 | 26.63 | 45 | 0.01 |
| 1 1 3 | 2.760 | 32.42 | 43 | 0.02 |
| 1 1 −5 | 2.744 | 32.60 | 100 | 0.03 |
| 2 2 −2 | 2.386 | 37.67 | 44 | 0.06 |

Mean square displacements in S202 at 300 K, in the learned potential (Å²)
| F | Na | Sr | Te |
| --- | --- | --- | --- |
| 0.0156 | 0.0230 | 0.0119 | 0.0134 |

Limits and warnings
Texture, absorption, anomalous scattering and diffuse scattering are left out.
In S202 48% of the rms force at 600 K isn't harmonic, so its values at that temperature and above are rough.
No separate long-range electric term is added to the phonons, so the splitting of longitudinal from transverse optical modes is missing at Γ and rough near it.
